# Local structure and the atoms' vibrations: LaYb2Ge3F19, polymorph S16

The nominal charges in LaYb2Ge3F19 are La +3, Yb +2, Ge +4 and F -1.

Local structure and the atoms' vibrations of polymorph S16: near contacts, from the learned potential's harmonic phonons
| Pair | Contacts in the primitive cell | Mean length (Å) | Static variance (Å²) | Thermal σ² at 20 K (Å²) | At 300 K | Range of lengths (Å) | Range of σ² at 300 K |
| --- | --- | --- | --- | --- | --- | --- | --- |
| Ge–F | 30 | 1.804 | 0.0011 | 0.0021 | 0.0025 | 1.760 to 1.874 | 0.0021 to 0.0033 |
| La–F from 2.27 Å | 14 | 2.387 | 0.0051 | 0.0029 | 0.0057 | 2.275 to 2.461 | 0.0040 to 0.0073 |
| La–F from 2.90 Å | 2 | 2.904 | 0.0000 | 0.0114 | 0.0817 | 2.904 to 2.904 | 0.0817 to 0.0817 |
| Yb–F | 32 | 2.253 | 0.0134 | 0.0030 | 0.0072 | 2.111 to 2.463 | 0.0034 to 0.0201 |

The atoms' vibrations in S16, where β is the reduced partition function ratio for a nominal isotope one unit heavier than the element's mean mass
| Element | Kinetic energy at 300 K (meV) | Mean force constant (N/m) | 1000 ln β per mass unit at 300 K | At 600 K |
| --- | --- | --- | --- | --- |
| F | 47.75 | 148 | 17.36 | 4.63 |
| Ge | 46.72 | 502 | 4.17 | 1.12 |
| La | 40.92 | 244 | 0.59 | 0.15 |
| Yb | 40.74 | 278 | 0.44 | 0.11 |

Limits and warnings
The motion is harmonic, so the peaks are symmetric. These values have no error bar of their own.
The potential has no spins, so magnetic order, its heat capacity and its coupling to the lattice are left out.
In S16 52% of the rms force at 600 K isn't harmonic, so its values at that temperature and above are rough.
For La in S16 43% of the rms force isn't harmonic at 300 K, so that element's motion is rough from there.
No separate long-range electric term is added to the phonons, so the splitting of longitudinal from transverse optical modes is missing at Γ and rough near it.

Wall time and hardware
The phonons, the pair distributions and the neutron spectra together, in the learned potential, for S16 (50 atoms in the cell): 104 s on one H100 and 20 CPU cores, both shared with up to five other calculations.
